# A search for the first reaction for F1-1: K2Ca2Ge3F18

Its self-consistent runs, the preliminary ones and those for corrections included. Energies and band edges depend on the cutoff and k-points, and different programs and functionals share no zero
| Program | Functional | Cutoff (eV) | Cell | Å³/atom | k-points | Energy (eV) | Pressure (GPa) | Largest force (eV/Å) |
| --- | --- | --- | --- | --- | --- | --- | --- | --- |
| VASP | r2scan+rvv10 (spin) | 500 | Ca1F6Ge1 | 13.878 | 10 | −68.59895 |  | 0.1273 |
| VASP | r2scan+rvv10 | 600 | Ca1F6Ge1 | 13.299 | 6 | −68.59001 | 0.044 | 0.0072 |
| VASP | r2scan+rvv10 | 600 | Ca1F6Ge1 | 13.299 | 40 | −68.59061 | 0.061 | 0.0076 |
| VASP | r2scan+rvv10 (spin) | 500 | K2Ge1F6 | 13.944 | 12 | −73.98475 |  | 0.0758 |
| VASP | r2scan+rvv10 | 600 | K2Ge1F6 | 13.527 | 10 | −73.98352 | 0.031 | 0.0062 |
| VASP | r2scan+rvv10 | 600 | K2Ge1F6 | 13.527 | 27 | −73.98304 | 0.063 | 0.0064 |
| VASP | r2scan+rvv10 | 600 | F1H1 | 975.000 | 1 | −9.02222 | 0.001 | 0.0003 |
| VASP | r2scan+rvv10 | 600 | F1H1 | 975.000 | 1 | −9.02222 | 0.001 | 0.0004 |
| VASP | r2scan+rvv10 (spin) | 500 | F2H2 | 8.729 | 34 | −19.13009 |  | 0.0816 |
| VASP | r2scan+rvv10 | 600 | F2H2 | 8.233 | 24 | −19.13858 | 0.002 | 0.0064 |
| VASP | r2scan+rvv10 | 600 | F2H2 | 8.233 | 111 | −19.13857 | −0.187 | 0.0071 |
| VASP | r2scan+rvv10 (spin) | 500 | H2F2 | 8.639 | 32 | −18.93168 |  | 0.0979 |
| VASP | r2scan+rvv10 | 600 | H2F2 | 8.306 | 26 | −18.95907 | −0.050 | 0.0143 |
| VASP | r2scan+rvv10 | 600 | H2F2 | 8.297 | 26 | −18.95912 | −0.019 | 0.0029 |
| VASP | r2scan+rvv10 | 600 | H2F2 | 8.297 | 117 | −18.95915 | −0.188 | 0.0029 |
| VASP | r2scan+rvv10 (spin) | 500 | H2F2 | 9.054 | 32 | −18.94244 |  | 0.0655 |
| VASP | r2scan+rvv10 | 600 | H2F2 | 8.271 | 26 | −18.95909 | 0.004 | 0.0004 |
| VASP | r2scan+rvv10 | 600 | H2F2 | 8.287 | 26 | −18.95884 | −0.005 | 0.0007 |
| VASP | r2scan+rvv10 | 600 | H2F2 | 8.287 | 117 | −18.95887 | −0.186 | 0.0006 |
| VASP | r2scan+rvv10 (spin) | 500 | K4Ge4F20 | 14.390 | 6 | −223.57359 |  | 0.2119 |
| VASP | r2scan+rvv10 | 600 | K4Ge4F20 | 13.535 | 6 | −223.64377 | 0.055 | 0.0260 |
| VASP | r2scan+rvv10 | 600 | K4Ge4F20 | 13.535 | 18 | −223.64448 | 0.035 | 0.0541 |
| VASP | r2scan+rvv10 (spin) | 500 | K2H8F10 | 12.089 | 6 | −112.07306 |  | 0.2181 |
| VASP | r2scan+rvv10 | 600 | K2H8F10 | 11.884 | 5 | −112.18401 | −0.007 | 0.0113 |
| VASP | r2scan+rvv10 | 600 | K2H8F10 | 11.886 | 5 | −112.18415 | 0.009 | 0.0024 |
| VASP | r2scan+rvv10 | 600 | K2H8F10 | 11.886 | 21 | −112.18412 | −0.089 | 0.0021 |
| VASP | r2scan+rvv10 (spin) | 500 | Ca2Ge4F20 | 14.318 | 8 | −212.52219 |  | 0.3079 |
| VASP | r2scan+rvv10 | 600 | Ca2Ge4F20 | 13.690 | 7 | −212.83224 | −0.016 | 0.0373 |
| VASP | r2scan+rvv10 | 600 | Ca2Ge4F20 | 13.690 | 31 | −212.82912 | −0.020 | 0.0384 |
| VASP | r2scan+rvv10 (spin) | 500 | K4Ge2F12 | 14.406 | 8 | −147.86744 |  | 0.0738 |
| VASP | r2scan+rvv10 | 600 | K4Ge2F12 | 13.961 | 6 | −147.85639 | −0.001 | 0.0059 |
| VASP | r2scan+rvv10 | 600 | K4Ge2F12 | 13.961 | 18 | −147.85622 | −0.029 | 0.0060 |
| VASP | r2scan+rvv10 (spin) | 500 | K2H6F8 | 11.567 | 8 | −92.99301 |  | 0.1295 |
| VASP | r2scan+rvv10 | 600 | K2H6F8 | 11.042 | 6 | −93.03014 | 0.069 | 0.0012 |
| VASP | r2scan+rvv10 | 600 | K2H6F8 | 11.042 | 19 | −93.03057 | −0.066 | 0.0008 |
